# Thermoelectric transport: Li2Cr2AsBr5, polymorph S7

The nominal charges in Li2Cr2AsBr5 are Li +1, Cr +3, As -3 and Br -1.

Seebeck coefficient from the bands alone at 300 K, by net doping, for S7 with a gap of 0.81 eV, in μV/K (VASP, r²SCAN+U without spin–orbit coupling; BoltzTraP2; ± is the largest change with a tenth of the k-points left out)
| State | Carriers | 10¹⁸ per cm³ | 10¹⁹ | 10²⁰ | 10¹⁹, with the rate following the density of states |
| --- | --- | --- | --- | --- | --- |
| S7 | holes | +614 | +415 ± 1 | +215 | +401 |
| S7 | electrons | −640 | −441 ± 1 | −241 | −454 |

Spins
U − J is 2.1 eV on Cr d, as fixed by matching HSE06's moment in this compound. The moments were started parallel, as in the lowest of the calculated orders that fit this cell, and the cell ended with 16.0 μB. That state is kept at every temperature. That parts the two spins' edges by 631 meV for holes and 0 meV for electrons. Once heat disorders the moments both spins would count alike, which can double a band's effective density of states and add up to (k/e) ln 2 to the size of its Seebeck coefficient.

No power factor or zT
Neither is given for holes and electrons, since their scattering wasn't calculated.
